# The removal of one atom for S99: Fr3Pd5

Its self-consistent runs, the preliminary ones and those for corrections included. Energies and band edges depend on the cutoff and k-points, and different programs and functionals share no zero
| Program | Functional | Cutoff (eV) | Cell | Å³/atom | k-points | Energy (eV) | Pressure (GPa) | Largest force (eV/Å) |
| --- | --- | --- | --- | --- | --- | --- | --- | --- |
| VASP | r2scan+rvv10 | 600 | Fr5Pd10 | 32.489 | 8 | −518.80909 | −0.819 | 0.6119 |
| VASP | r2scan+rvv10 (spin) | 600 | Fr5Pd10 | 32.489 | 8 | −518.80909 | −0.816 | 0.6132 |
| VASP | r2scan+rvv10 | 600 | Fr5Pd10 | 30.621 | 8 | −519.22101 | −0.015 | 0.0174 |
| VASP | r2scan+rvv10 | 600 | Fr5Pd10 | 30.621 | 18 | −519.23806 | 0.005 | 0.0514 |
| VASP | r2scan+rvv10 | 600 | Fr6Pd10 | 34.270 | 8 | −581.81266 | 0.028 | 0.0158 |
| VASP | r2scan+rvv10 | 600 | Fr6Pd10 | 34.270 | 18 | −581.81601 | 0.033 | 0.0556 |
| VASP | r2scan+rvv10 | 600 | Fr6Pd10 | 34.444 | 8 | −581.81217 | 0.002 | 0.0106 |
| VASP | r2scan+rvv10 | 600 | Fr6Pd10 | 34.444 | 18 | −581.81424 | −0.002 | 0.0513 |
| VASP | r2scan+rvv10 (spin) | 500 | Fr2Pd3 | 39.167 | 12 | −187.03340 |  | 0.0529 |
| VASP | r2scan+rvv10 | 600 | Fr2Pd3 | 34.993 | 18 | −187.04615 | 0.001 | 0.0167 |
| VASP | r2scan+rvv10 | 600 | Fr2Pd3 | 35.082 | 18 | −187.02482 | −0.026 | 0.0199 |
| VASP | r2scan+rvv10 (spin) | 500 | Fr2Pd3 | 35.082 | 43 | −187.02520 |  | 0.0616 |
| VASP | r2scan+rvv10 | 500 | Fr2Pd3 | 35.082 | 43 | −187.02520 |  | 0.0602 |
| VASP | r2scan+rvv10 | 600 | Fr2Pd3 | 35.082 | 82 | −187.09971 | −0.124 | 0.0605 |
